# A search for the voltage window for F1-1: LiInAgAuI6

Its self-consistent runs, the preliminary ones and those for corrections included. Energies and band edges depend on the cutoff and k-points, and different programs and functionals share no zero
| Program | Functional | Cutoff (eV) | Cell | Å³/atom | k-points | Energy (eV) | Pressure (GPa) | Largest force (eV/Å) |
| --- | --- | --- | --- | --- | --- | --- | --- | --- |
| VASP | r2scan+rvv10 (spin) | 500 | Li1I1 | 26.575 | 10 | −31.13830 |  | 0.0000 |
| VASP | r2scan+rvv10 | 600 | Li1I1 | 26.802 | 8 | −31.13117 | −0.007 | 0.0000 |
| VASP | r2scan+rvv10 | 600 | Li1I1 | 26.802 | 20 | −31.14551 | −0.154 | 0.0000 |
| VASP | r2scan+rvv10 (spin) | 500 | I8Au2Ag2 | 36.073 | 9 | −332.59766 |  | 0.1681 |
| VASP | r2scan+rvv10 | 600 | I8Au2Ag2 | 34.163 | 9 | −332.81139 | −0.005 | 0.0077 |
| VASP | r2scan+rvv10 | 600 | I8Au2Ag2 | 34.163 | 29 | −332.81292 | −0.006 | 0.0086 |
| VASP | r2scan+rvv10 | 600 | I8Au2Ag2 | 34.163 | 20 | −332.81371 | −0.009 | 0.0091 |
| VASP | r2scan+rvv10 (spin) | 500 | In1Ag1I4 | 42.815 | 5 | −141.28781 |  | 0.0257 |
| VASP | r2scan+rvv10 | 600 | In1Ag1I4 | 40.975 | 5 | −141.33024 | −0.001 | 0.0044 |
| VASP | r2scan+rvv10 | 600 | In1Ag1I4 | 40.975 | 14 | −141.37982 | −0.116 | 0.0291 |
| VASP | r2scan+rvv10 (spin) | 500 | Li4In4I16 | 40.375 | 4 | −515.31622 |  | 0.0679 |
| VASP | r2scan+rvv10 | 600 | Li4In4I16 | 38.089 | 3 | −515.47320 | 0.016 | 0.0076 |
| VASP | r2scan+rvv10 | 600 | Li4In4I16 | 38.089 | 11 | −515.50469 | −0.021 | 0.0137 |
| VASP | r2scan+rvv10 (spin) | 500 | Ag4I4 | 34.133 | 8 | −174.39023 |  | 0.0677 |
| VASP | r2scan+rvv10 | 600 | Ag4I4 | 32.146 | 4 | −174.52116 | 0.008 | 0.0123 |
| VASP | r2scan+rvv10 | 600 | Ag4I4 | 32.146 | 16 | −174.55678 | −0.095 | 0.0180 |
| VASP | r2scan+rvv10 (spin) | 500 | Li8Ag2I10 | 33.340 | 4 | −336.18604 |  | 0.0665 |
| VASP | r2scan+rvv10 | 600 | Li8Ag2I10 | 32.834 | 4 | −336.28969 | 0.006 | 0.0162 |
| VASP | r2scan+rvv10 | 600 | Li8Ag2I10 | 32.834 | 8 | −336.31798 | −0.052 | 0.0171 |
| VASP | r2scan+rvv10 (spin) | 500 | Li3Ag1I4 | 33.347 | 5 | −136.94629 |  | 0.0285 |
| VASP | r2scan+rvv10 | 600 | Li3Ag1I4 | 32.842 | 5 | −136.98975 | 0.042 | 0.0028 |
| VASP | r2scan+rvv10 | 600 | Li3Ag1I4 | 32.842 | 12 | −137.01328 | −0.099 | 0.0019 |
| VASP | r2scan+rvv10 (spin) | 500 | Li2Au2I8 | 35.010 | 6 | −307.71957 |  | 0.0948 |
| VASP | r2scan+rvv10 | 600 | Li2Au2I8 | 33.463 | 5 | −307.78333 | 0.012 | 0.0073 |
| VASP | r2scan+rvv10 | 600 | Li2Au2I8 | 33.463 | 21 | −307.79130 | −0.071 | 0.0208 |
| VASP | r2scan+rvv10 (spin) | 500 | In2I6 | 41.817 | 10 | −195.37711 |  | 0.0607 |
| VASP | r2scan+rvv10 | 600 | In2I6 | 39.795 | 6 | −195.40604 | 0.000 | 0.0164 |
| VASP | r2scan+rvv10 | 600 | In2I6 | 39.795 | 24 | −195.42693 | −0.039 | 0.0298 |
